# Local structure and the atoms' vibrations: LiErAlPbBr9, polymorph S9

The nominal charges in LiErAlPbBr9 are Li +1, Er +3, Al +3, Pb +2 and Br -1.

Local structure and the atoms' vibrations of polymorph S9: near contacts, from the learned potential's harmonic phonons
| Pair | Contacts in the primitive cell | Mean length (Å) | Static variance (Å²) | Thermal σ² at 20 K (Å²) | At 300 K | Range of lengths (Å) | Range of σ² at 300 K |
| --- | --- | --- | --- | --- | --- | --- | --- |
| Li–Br from 2.48 Å | 18 | 2.649 | 0.0189 | 0.0127 | 0.0377 | 2.485 to 2.931 | 0.0147 to 0.1063 |
| Li–Br from 3.31 Å | 2 | 3.321 | 0.0003 | 0.0181 | 0.1038 | 3.305 to 3.337 | 0.1033 to 0.1043 |
| Al–Br | 16 | 2.305 | 0.0002 | 0.0022 | 0.0034 | 2.284 to 2.325 | 0.0030 to 0.0037 |
| Er–Br | 24 | 2.767 | 0.0037 | 0.0020 | 0.0060 | 2.650 to 2.901 | 0.0037 to 0.0092 |
| Pb–Br from 2.89 Å | 26 | 3.072 | 0.0089 | 0.0034 | 0.0180 | 2.888 to 3.228 | 0.0102 to 0.0282 |
| Pb–Br from 3.48 Å | 2 | 3.510 | 0.0008 | 0.0065 | 0.0560 | 3.482 to 3.537 | 0.0506 to 0.0613 |

The atoms' vibrations in S9, where β is the reduced partition function ratio for a nominal isotope one unit heavier than the element's mean mass
| Element | Kinetic energy at 300 K (meV) | Mean force constant (N/m) | 1000 ln β per mass unit at 300 K | At 600 K |
| --- | --- | --- | --- | --- |
| Li | 43.50 | 27 | 23.02 | 5.90 |
| Al | 48.38 | 218 | 13.27 | 3.47 |
| Br | 39.84 | 69 | 0.51 | 0.13 |
| Er | 39.96 | 159 | 0.27 | 0.07 |
| Pb | 39.12 | 57 | 0.06 | 0.02 |

Limits and warnings
The motion is harmonic, so the peaks are symmetric. These values have no error bar of their own. In a shaken cell the potential's harmonic forces are 1.00 times r²SCAN+rVV10's, and σ² goes as the inverse square root of that ratio when cold and as its inverse when hot.
With the force constants interpolated between the supercell's own wave vectors, S9 has imaginary modes down to 0.13i THz, which are left out of any sum that meets them. At q = (−3/17, −1/17, 4/17) in the conventional cell's reciprocal axes, interpolation gives 0.13i THz, and a supercell that holds that wave vector gives 0.23 THz. So that mode is an artefact of the interpolation.
In S9 51% of the rms force at 600 K isn't harmonic, so its values at that temperature and above are rough.
For Li in S9 42% of the rms force isn't harmonic at 100 K, so that element's motion is rough from there.
No separate long-range electric term is added to the phonons, so the splitting of longitudinal from transverse optical modes is missing at Γ and rough near it.

Wall time and hardware
The phonons, the pair distributions and the neutron spectra together, in the learned potential, for S9 (52 atoms in the cell): 30 s on one H100 and 20 CPU cores, both shared with up to five other calculations.
